# Inelastic neutron scattering: Be6Si2SeCl24, polymorph S10

The nominal charges in Be6Si2SeCl24 are Be +2, Si +4, Se +4 and Cl -1.

Inelastic neutron scattering of polymorph S10: peaks of a powder's coherent one-phonon spectrum at 20 K, from the learned potential's phonons, averaged over Q from 2 to 10 1/Å
A peak is a bin, 1.16 meV wide, that stands over three combined standard errors above the dip between it and any higher one. The search starts after the first bin that lies wholly above 0.1 THz, and at most the ten highest are listed.
| Energy (meV) | THz | S (fm² per meV and atom) | Standard error of S over ten batches of directions |
| --- | --- | --- | --- |
| 6.4 | 1.54 | 1.2597 | ±0.0136 |
| 13.3 | 3.22 | 0.2366 | ±0.0114 |
| 16.8 | 4.05 | 0.2603 | ±0.0081 |
| 19.1 | 4.61 | 0.2646 | ±0.0043 |
| 27.2 | 6.57 | 0.1860 | ±0.0019 |
| 34.1 | 8.25 | 0.0540 | ±0.0016 |
| 42.2 | 10.21 | 0.0674 | ±0.0023 |
| 52.6 | 12.72 | 0.1353 | ±0.0038 |
| 54.9 | 13.28 | 0.1122 | ±0.0034 |
| 74.6 | 18.04 | 0.0796 | ±0.0016 |

Limits and warnings
The bars cover the sampling alone. Incoherent scattering, absorption, scattering by several phonons and the modes' widths are left out, as is which Q and E an instrument can reach.
With the force constants interpolated between the supercell's own wave vectors, S10 has imaginary modes down to 0.10i THz, which are left out of any sum that meets them. At q = (−1/28, 1/14, 1/14) in the conventional cell's reciprocal axes, interpolation gives 0.10i THz, and a supercell that holds that wave vector gives 0.15 THz. So that mode is an artefact of the interpolation.
In S10 57% of the rms force at 600 K isn't harmonic, so its values at that temperature and above are rough.
For Cl in S10 46% of the rms force isn't harmonic at 300 K, so that element's motion is rough from there.
No separate long-range electric term is added to the phonons, so the splitting of longitudinal from transverse optical modes is missing at Γ and rough near it.

Wall time and hardware
The phonons, the pair distributions and the neutron spectra together, in the learned potential, for S10 (33 atoms in the cell): 36 s on one H100 and 20 CPU cores, both shared with up to five other calculations.
